# Charges and bonding: KH2Pb2AuO4, polymorph S72

Calculated with VASP (r²SCAN+rVV10, r²SCAN and HSE06).

The nominal charges in KH2Pb2AuO4 are K +1, H +1, Pb +2, Au +1 and O -2.

Charges and bonding of KH2Pb2AuO4 in polymorph S72
Structure: S72 (P-1), 20 atoms
Method: Bader basins of the density in r²SCAN with rVV10, by critic2

Bader charges (e) and basin volumes (Å³), as each element's mean (± is the change with lighter settings and to HSE06, and at least 0.01)
K: +0.86 ± 0.01, nominal charge +1, volume 20.8
H: +0.59 ± 0.02, nominal charge +1, volume 2.2
Pb: +1.27 ± 0.04, nominal charge +2, volume 24.3, sites from +1.25 to +1.29
Au: +0.26 ± 0.01, nominal charge +1, volume 23.6
O: -1.21 ± 0.03, nominal charge -2, volume 16.2, sites from -1.31 to -1.10
Nominal charges are assumed with the formula, for every polymorph alike, and need not be this structure's oxidation states

Hirshfeld charges (e), as each element's mean
K +0.33, H +0.08, Pb +0.39, Au +0.17, O -0.36

Least density on the line between neighbours (e/Å³), as a mean, with their mean distance and the ELF there
H–O: 2.37 at 0.98 Å, ELF 0.97
Au–O: 0.79 at 2.05 Å, ELF 0.26
Pb–O: 0.40 at 2.38 Å, ELF 0.19
Au–Au: 0.21 at 3.02 Å, ELF 0.15
Pb–Au: 0.12 at 3.40 Å, ELF 0.12
K–O: 0.09 at 2.84 Å, ELF 0.03
K–H: 0.07 at 2.68 Å, ELF 0.02
Pb–Pb: 0.06 at 3.74 Å, ELF 0.06

Range of the smooth density's electrostatic energy at the nuclei, among each element's sites (eV; not core levels: no exchange, correlation or one-centre terms)
K 0.00, H 0.11, Pb 0.01, Au 0.00, O 0.11

Wall time and hardware
Rough PBE steps, only to start the orbitals (for the charges), in VASP at 600 eV, 20 atoms of S72 (P-1), 22 k-points, 104 bands: 126 s on 16 CPU cores (AMD EPYC)
r²SCAN+rVV10, self-consistent (for the charges), in VASP at 600 eV, 20 atoms of S72 (P-1), 22 k-points, 104 bands: 203 s on 16 CPU cores (AMD EPYC)
r²SCAN+rVV10, ELF of converged orbitals (for the charges), in VASP at 600 eV, 20 atoms of S72 (P-1), 22 k-points, 104 bands: 8 s on 16 CPU cores (AMD EPYC)
Rough PBE steps, only to start the orbitals (for the charges' error bars), in VASP at 500 eV, 20 atoms of S72 (P-1), 4 k-points, 104 bands: 34 s on 16 CPU cores (AMD EPYC)
r²SCAN, self-consistent (for the charges' error bars), in VASP at 500 eV, 20 atoms of S72 (P-1), 4 k-points, 104 bands: 44 s on 16 CPU cores (AMD EPYC)
HSE06, self-consistent from converged r²SCAN orbitals (for the charges' error bars), in VASP at 500 eV, 20 atoms of S72 (P-1), 4 k-points, 96 bands: 466 s on 16 CPU cores (AMD EPYC)
Bader basins in critic2, 20 atoms of S72 (P-1), grid 72×90×180: 3.7 s with 16 CPU threads (AMD EPYC)
Hirshfeld charges in critic2, 20 atoms of S72 (P-1), grid 72×90×180: 10.7 s with 16 CPU threads (AMD EPYC)
